# Local structure and the atoms' vibrations: K3Na7Li8Si6O3F36, polymorph S15

The nominal charges in K3Na7Li8Si6O3F36 are K +1, Na +1, Li +1, Si +4, O -2 and F -1.

Local structure and the atoms' vibrations of polymorph S15: near contacts, from the learned potential's harmonic phonons
| Pair | Contacts in the primitive cell | Mean length (Å) | Static variance (Å²) | Thermal σ² at 20 K (Å²) | At 300 K | Range of lengths (Å) | Range of σ² at 300 K |
| --- | --- | --- | --- | --- | --- | --- | --- |
| Li–O | 2 | 1.922 | 0.0000 | 0.0069 | 0.0102 | 1.920 to 1.925 | 0.0094 to 0.0111 |
| Li–F | 32 | 1.898 | 0.0129 | 0.0085 | 0.0152 | 1.770 to 2.294 | 0.0068 to 0.0666 |
| K–Li | 1 | 2.942 | 0.0000 | 0.0074 | 0.0166 | 2.942 to 2.942 | 0.0166 to 0.0166 |
| Na–O from 2.41 Å | 3 | 2.513 | 0.0069 | 0.0083 | 0.0272 | 2.412 to 2.615 | 0.0162 to 0.0406 |
| Na–O from 2.85 Å | 1 | 2.849 | 0.0000 | 0.0173 | 0.1359 | 2.849 to 2.849 | 0.1359 to 0.1359 |
| Si–O | 6 | 1.682 | 0.0001 | 0.0020 | 0.0023 | 1.670 to 1.695 | 0.0022 to 0.0024 |
| Na–F | 44 | 2.395 | 0.0340 | 0.0087 | 0.0345 | 2.159 to 2.892 | 0.0082 to 0.2416 |
| Si–F | 30 | 1.708 | 0.0004 | 0.0024 | 0.0028 | 1.678 to 1.745 | 0.0024 to 0.0033 |
| K–F from 2.55 Å | 23 | 2.724 | 0.0157 | 0.0072 | 0.0261 | 2.547 to 2.948 | 0.0113 to 0.0505 |
| K–F from 3.15 Å | 8 | 3.246 | 0.0077 | 0.0123 | 0.0755 | 3.149 to 3.429 | 0.0525 to 0.1099 |

The atoms' vibrations in S15, where β is the reduced partition function ratio for a nominal isotope one unit heavier than the element's mean mass
| Element | Kinetic energy at 300 K (meV) | Mean force constant (N/m) | 1000 ln β per mass unit at 300 K | At 600 K |
| --- | --- | --- | --- | --- |
| Li | 52.75 | 85 | 68.09 | 18.31 |
| O | 64.06 | 398 | 57.52 | 16.72 |
| F | 48.81 | 166 | 19.40 | 5.20 |
| Na | 41.59 | 53 | 4.53 | 1.16 |
| Si | 63.15 | 644 | 32.42 | 9.15 |
| K | 40.32 | 49 | 1.49 | 0.38 |

Limits and warnings
The motion is harmonic, so the peaks are symmetric. These values have no error bar of their own.
With the force constants interpolated between the supercell's own wave vectors, S15 has imaginary modes down to 0.53i THz, which are left out of any sum that meets them. At q = (1/2, 0, 0) in the conventional cell's reciprocal axes, interpolation gives 0.53i THz, and a supercell that holds that wave vector gives 0.44i THz. So the structure may distort when cold, and values that hang on the lowest modes are unsure.
In S15 48% of the rms force at 600 K isn't harmonic, so its values at that temperature and above are rough.
For Na in S15 58% of the rms force isn't harmonic at 300 K, so that element's motion is rough from there.
No separate long-range electric term is added to the phonons, so the splitting of longitudinal from transverse optical modes is missing at Γ and rough near it.
The Li–F shell has no clear end, as the next distance after 2.294 Å is 2.513 Å.
The list of K–Li contacts stops at a gap after 2.942 Å. The next, at 3.190 Å, is still a close one, so the count doesn't give the coordination number.
The Na–O shell has no clear end, as the next distance after 2.849 Å is 3.209 Å.
The Na–F shell has no clear end, as the next distance after 2.892 Å is 2.985 Å.

Wall time and hardware
The phonons, the pair distributions and the neutron spectra together, in the learned potential, for S15 (63 atoms in the cell): 189 s on one H100 and 20 CPU cores, both shared with up to five other calculations.
